# A search for surface states for S267: BaEuZnBr6

Its self-consistent runs, the preliminary ones and those for corrections included. Energies and band edges depend on the cutoff and k-points, and different programs and functionals share no zero. A gap that is reported also takes in k-points off these meshes
| Program | Functional | Cutoff (eV) | Cell | Å³/atom | k-points | Energy (eV) | Band edges on its mesh (eV) | Pressure (GPa) | Largest force (eV/Å) |
| --- | --- | --- | --- | --- | --- | --- | --- | --- | --- |
| Our DFT code | r2scan+rvv10 (spin) | 500 | Ba2Eu2Zn2Br12 | 32.794 | 10 | −69661.83986 | 6.1262 7.2660 | −0.035 | 0.0204 |
| Our DFT code | r2scan+rvv10 (spin) | 500 | Ba2Eu2Zn2Br12 | 32.794 | 38 | −69661.84035 | 6.1269 7.2660 | −0.035 | 0.0204 |
| Our DFT code | r2scan+rvv10 (spin) | 500 | Ba2Eu2Zn2Br12 | 32.794 | 38 | −69661.84035 | 6.1269 7.2660 |  |  |
| Our DFT code | r2scan+rvv10 (spin) | 500 | Br36Eu6Zn6Ba6 | 55.143 | 4 | −208981.86614 | 2.5217 3.1098 | −0.201 | 0.8207 |
| Our DFT code | r2scan+rvv10 (spin) | 500 | Ba2Eu2Zn2Br12 | 32.794 | 14 | −69661.83985 | 6.1259 7.2660 | −0.035 | 0.0204 |
| Our DFT code | r2scan+rvv10 (spin) | 500 | Br36Eu6Zn6Ba6 | 61.721 | 4 | −208980.81238 | 2.0672 2.6374 | −0.199 | 0.7780 |
| Our DFT code | r2scan+rvv10 (spin) | 500 | Ba2Eu2Zn2Br12 | 32.794 | 12 | −69661.83987 | 6.1264 7.2660 | −0.035 | 0.0203 |
| Our DFT code | r2scan+rvv10 (spin) | 500 | Br36Eu6Zn6Ba6 | 59.004 | 4 | −208981.17319 |  | −0.231 | 0.7353 |
| Our DFT code | r2scan+rvv10 (spin) | 500 | Ba2Eu2Zn2Br12 | 32.794 | 14 | −69661.84012 | 6.1272 7.2660 | −0.035 | 0.0204 |
| Our DFT code | r2scan+rvv10 (spin) | 500 | Br36Eu6Zn6Ba6 | 59.004 | 21 | −208981.17443 |  | −0.233 | 0.7339 |
| Our DFT code | r2scan+rvv10 (spin) | 500 | Ba2Eu2Zn2Br12 | 32.794 | 202 | −69661.84035 |  | −0.035 | 0.0204 |
| Our DFT code | r2scan+rvv10 (spin) | 500 | Br36Ba6Eu6Zn6 | 63.212 | 4 | −208980.03721 |  | −0.269 | 1.1524 |
| Our DFT code | r2scan+rvv10 (spin) | 500 | Ba2Eu2Zn2Br12 | 32.794 | 16 | −69661.84012 | 6.1260 7.2660 | −0.035 | 0.0204 |
| Our DFT code | r2scan+rvv10 (spin) | 500 | Zn4Br24Ba4Eu4 | 55.557 | 5 | −139320.42285 |  | −0.238 | 1.2732 |
| Our DFT code | r2scan+rvv10 (spin) | 500 | Ba2Eu2Zn2Br12 | 32.794 | 14 | −69661.83998 | 6.1262 7.2660 | −0.035 | 0.0204 |
| Our DFT code | r2scan+rvv10 (spin) | 500 | Zn4Br24Ba4Eu4 | 55.557 | 34 | −139320.42531 |  | −0.236 | 1.2732 |
| Our DFT code | r2scan+rvv10 (spin) | 500 | Ba2Eu2Zn2Br12 | 32.794 | 226 | −69661.84034 |  | −0.035 | 0.0204 |
| Our DFT code | r2scan+rvv10 (spin) | 500 | Zn2Br12Ba2Eu2 | 78.321 | 5 | −69659.58008 | 0.1795 0.9715 | 0.055 | 0.5384 |
| Our DFT code | r2scan+rvv10 (spin) | 500 | Zn2Br12Ba2Eu2 | 78.321 | 10 | −69659.58056 | 0.1817 0.9714 | 0.055 | 0.5384 |
| Our DFT code | r2scan+rvv10 (spin) | 500 | Ba2Eu2Zn2Br12 | 32.794 | 36 | −69661.84034 | 6.1272 7.2660 | −0.035 | 0.0204 |
| Our DFT code | r2scan+rvv10 (spin) | 500 | Zn4Br24Ba4Eu4 | 55.557 | 5 | −139321.37391 |  | −0.004 | 0.3370 |
| Our DFT code | r2scan+rvv10 (spin) | 500 | Zn4Br24Ba4Eu4 | 55.557 | 13 | −139321.37633 |  | −0.004 | 0.3359 |
| Our DFT code | r2scan+rvv10 (spin) | 500 | Zn4Br24Ba4Eu4 | 55.557 | 34 | −139321.37605 |  | −0.004 | 0.3359 |
| Our DFT code | r2scan+rvv10 (spin) | 500 | Ba2Eu2Zn2Br12 | 32.794 | 10 | −69661.83970 | 6.1259 7.2660 | −0.035 | 0.0204 |
